# Powder patterns and thermal motion: Zn4HI7, polymorph S12

DFT here is VASP in r²SCAN+rVV10.

The nominal charges in Zn4HI7 are Zn +2, H -1 and I -1.

Conventional cell of polymorph S12 at 300 K, from DFT's static cell and the learned potential's expansion by zero-point and thermal motion together
| Space group | a (Å) | b | c | α (°) | β | γ |
| --- | --- | --- | --- | --- | --- | --- |
| P1 | 5.283 | 7.521 | 22.471 | 96.1 | 90.8 | 110.1 |

Its highest X-ray peaks from 2θ = 3.1° to 70°, simulated for a wavelength of 1.5406 Å and lines 0.12° wide, each given by the reflection that adds the most at its top, and how far the learned potential's own cell would shift that
| h k l | d (Å) | 2θ (°) | Peak's height (highest = 100) | Shift in 2θ (°) |
| --- | --- | --- | --- | --- |
| 1 −1 4 | 3.751 | 23.70 | 44 | 0.04 |
| −1 1 4 | 3.643 | 24.42 | 44 | 0.06 |
| 1 0 4 | 3.607 | 24.66 | 77 | 0.06 |
| 1 1 −2 | 3.447 | 25.83 | 59 | 0.11 |
| 1 −2 2 | 3.410 | 26.11 | 100 | 0.15 |
| −1 1 5 | 3.262 | 27.32 | 90 | 0.07 |

Mean square displacements in S12 at 300 K, in the learned potential (Å²)
| H | Zn | I |
| --- | --- | --- |
| 0.0511 | 0.0287 | 0.0295 |

Limits and warnings
Texture, absorption, anomalous scattering and diffuse scattering are left out.
With the force constants interpolated between the supercell's own wave vectors, S12 has imaginary modes down to 0.08i THz, which are left out of any sum that meets them. At q = (0, 1/8, 0) in the conventional cell's reciprocal axes, interpolation gives 0.08i THz, and a supercell that holds that wave vector gives 0.14 THz. So that mode is an artefact of the interpolation.
In S12 42% of the rms force at 600 K isn't harmonic, so its values at that temperature and above are rough.
No separate long-range electric term is added to the phonons, so the splitting of longitudinal from transverse optical modes is missing at Γ and rough near it.
Ordinary hydrogen gives neutrons a large incoherent background, and the deuteride's strengths would differ.
